# Phonons of KSnF3 in DFT: K12Mg4Zn3Sn5F36

Calculated with VASP (r²SCAN+rVV10) and phonopy.

## The displacements

| Run | Atom | Displacement (Å) | Energy above the undisplaced cell (meV) | Restoring force over displacement (eV/Å²) | Electronic steps |
| --- | --- | --- | --- | --- | --- |
| 1 | F 1 | −0.0098 0.0174 −0.0001 | 0.85 | 4.871 | 13 |
| 2 | F 1 | 0.0090 −0.0016 −0.0178 | 2.36 | 11.596 | 14 |
| 3 | F 1 | −0.0149 −0.0133 0.0001 | 0.93 | 3.517 | 14 |
| 4 | F 5 | −0.0098 0.0174 −0.0001 | 1.18 | 5.879 | 14 |
| 5 | F 5 | 0.0090 −0.0016 −0.0178 | 0.65 | 2.692 | 14 |
| 6 | F 5 | −0.0149 −0.0133 0.0001 | 1.76 | 8.657 | 14 |
| 7 | F 9 | −0.0098 0.0174 −0.0001 | 1.86 | 7.716 | 13 |
| 8 | F 9 | 0.0090 −0.0016 −0.0178 | 0.30 | 2.504 | 15 |
| 9 | F 9 | −0.0149 −0.0133 0.0001 | 0.66 | 4.843 | 18 |
| 10 | F 13 | −0.0098 0.0174 −0.0001 | 0.70 | 2.790 | 17 |
| 11 | F 13 | 0.0090 −0.0016 −0.0178 | 1.12 | 6.293 | 12 |
| 12 | F 13 | −0.0149 −0.0133 0.0001 | 0.57 | 3.193 | 16 |
| 13 | F 17 | −0.0098 0.0174 −0.0001 | 0.88 | 3.981 | 14 |
| 14 | F 17 | 0.0090 −0.0016 −0.0178 | 1.10 | 6.001 | 15 |
| 15 | F 17 | −0.0149 −0.0133 0.0001 | 0.89 | 4.784 | 14 |
| 16 | F 21 | −0.0098 0.0174 −0.0001 | 1.03 | 4.980 | 16 |
| 17 | F 21 | 0.0090 −0.0016 −0.0178 | 0.62 | 3.012 | 16 |
| 18 | F 21 | −0.0149 −0.0133 0.0001 | 1.10 | 6.247 | 16 |
| 19 | F 25 | −0.0098 0.0174 −0.0001 | 1.06 | 5.759 | 14 |
| 20 | F 25 | 0.0090 −0.0016 −0.0178 | 0.52 | 2.427 | 14 |
| 21 | F 25 | −0.0149 −0.0133 0.0001 | 1.90 | 9.061 | 14 |
| 22 | F 29 | −0.0098 0.0174 −0.0001 | 0.74 | 2.572 | 18 |
| 23 | F 29 | 0.0090 −0.0016 −0.0178 | 1.82 | 8.487 | 14 |
| 24 | F 29 | −0.0149 −0.0133 0.0001 | 0.58 | 2.933 | 15 |
| 25 | F 33 | −0.0098 0.0174 −0.0001 | 0.72 | 3.528 | 14 |
| 26 | F 33 | 0.0090 −0.0016 −0.0178 | 0.82 | 4.017 | 15 |
| 27 | F 33 | −0.0149 −0.0133 0.0001 | 0.92 | 4.767 | 13 |
| 28 | F 37 | −0.0098 0.0174 −0.0001 | 0.92 | 4.748 | 18 |
| 29 | F 37 | 0.0090 −0.0016 −0.0178 | 0.73 | 3.650 | 13 |
| 30 | F 37 | −0.0149 −0.0133 0.0001 | 0.96 | 4.289 | 16 |
| 31 | F 41 | −0.0098 0.0174 −0.0001 | 1.06 | 5.039 | 14 |
| 32 | F 41 | 0.0090 −0.0016 −0.0178 | 1.36 | 7.250 | 12 |
| 33 | F 41 | −0.0149 −0.0133 0.0001 | 0.80 | 3.670 | 13 |
| 34 | F 45 | −0.0098 0.0174 −0.0001 | 2.14 | 10.226 | 14 |
| 35 | F 45 | 0.0090 −0.0016 −0.0178 | 1.52 | 7.427 | 12 |
| 36 | F 45 | −0.0149 −0.0133 0.0001 | 0.44 | 2.422 | 13 |
| 37 | K 49 | −0.0098 0.0174 −0.0001 | 0.64 | 3.045 | 13 |
| 38 | K 49 | 0.0090 −0.0016 −0.0178 | 0.34 | 1.999 | 14 |
| 39 | K 49 | −0.0149 −0.0133 0.0001 | 0.78 | 2.880 | 13 |
| 40 | K 53 | −0.0098 0.0174 −0.0001 | 0.76 | 3.638 | 17 |
| 41 | K 53 | 0.0090 −0.0016 −0.0178 | 0.42 | 2.679 | 14 |
| 42 | K 53 | −0.0149 −0.0133 0.0001 | 0.63 | 2.687 | 16 |
| 43 | K 57 | −0.0098 0.0174 −0.0001 | 0.60 | 3.468 | 17 |
| 44 | K 57 | 0.0090 −0.0016 −0.0178 | 0.78 | 3.793 | 13 |
| 45 | K 57 | −0.0149 −0.0133 0.0001 | 0.68 | 2.948 | 13 |
| 46 | K 61 | −0.0098 0.0174 −0.0001 | 0.52 | 3.195 | 13 |
| 47 | K 61 | 0.0090 −0.0016 −0.0178 | 0.56 | 2.575 | 16 |
| 48 | K 61 | −0.0149 −0.0133 0.0001 | 0.91 | 3.385 | 13 |
| 49 | Sn 65 | −0.0098 0.0174 −0.0001 | 3.14 | 14.726 | 15 |
| 50 | Sn 65 | 0.0090 −0.0016 −0.0178 | 2.62 | 12.857 | 14 |
| 51 | Sn 65 | −0.0149 −0.0133 0.0001 | 2.10 | 11.804 | 14 |
| 52 | Sn 69 | −0.0098 0.0174 −0.0001 | 1.81 | 10.926 | 13 |
| 53 | Sn 69 | 0.0090 −0.0016 −0.0178 | 2.92 | 12.453 | 13 |
| 54 | Sn 69 | −0.0149 −0.0133 0.0001 | 2.87 | 11.927 | 14 |
| 55 | Sn 73 | −0.0098 0.0174 −0.0001 | 2.21 | 11.566 | 13 |
| 56 | Sn 73 | 0.0090 −0.0016 −0.0178 | 2.55 | 12.416 | 16 |
| 57 | Sn 73 | −0.0149 −0.0133 0.0001 | 2.66 | 13.117 | 14 |
| 58 | Sn 77 | −0.0098 0.0174 −0.0001 | 3.22 | 13.939 | 16 |
| 59 | Sn 77 | 0.0090 −0.0016 −0.0178 | 3.41 | 18.330 | 15 |
| 60 | Sn 77 | −0.0149 −0.0133 0.0001 | 1.58 | 9.416 | 18 |
| 61 | F 1 | 0.0098 −0.0174 0.0001 | 1.14 | 4.855 | 18 |
| 62 | F 1 | −0.0090 0.0016 0.0178 | 2.16 | 10.707 | 14 |
| 63 | F 1 | 0.0149 0.0133 −0.0001 | 0.51 | 3.638 | 18 |
| 64 | F 5 | 0.0098 −0.0174 0.0001 | 1.27 | 6.195 | 15 |
| 65 | F 5 | −0.0090 0.0016 0.0178 | 0.46 | 2.682 | 13 |
| 66 | F 5 | 0.0149 0.0133 −0.0001 | 1.64 | 8.192 | 14 |
| 67 | F 9 | 0.0098 −0.0174 0.0001 | 1.39 | 8.371 | 14 |
| 68 | F 9 | −0.0090 0.0016 0.0178 | 0.71 | 2.486 | 14 |
| 69 | F 9 | 0.0149 0.0133 −0.0001 | 1.26 | 4.570 | 14 |
| 70 | F 13 | 0.0098 −0.0174 0.0001 | 0.47 | 2.782 | 14 |
| 71 | F 13 | −0.0090 0.0016 0.0178 | 1.38 | 6.120 | 16 |
| 72 | F 13 | 0.0149 0.0133 −0.0001 | 0.73 | 3.182 | 12 |
| 73 | F 17 | 0.0098 −0.0174 0.0001 | 0.72 | 3.916 | 18 |
| 74 | F 17 | −0.0090 0.0016 0.0178 | 1.29 | 5.853 | 13 |
| 75 | F 17 | 0.0149 0.0133 −0.0001 | 1.03 | 4.615 | 18 |
| 76 | F 21 | 0.0098 −0.0174 0.0001 | 1.04 | 5.131 | 13 |
| 77 | F 21 | −0.0090 0.0016 0.0178 | 0.60 | 3.089 | 10 |
| 78 | F 21 | 0.0149 0.0133 −0.0001 | 1.39 | 5.961 | 15 |
| 79 | F 25 | 0.0098 −0.0174 0.0001 | 1.23 | 5.487 | 11 |
| 80 | F 25 | −0.0090 0.0016 0.0178 | 0.56 | 2.629 | 12 |
| 81 | F 25 | 0.0149 0.0133 −0.0001 | 1.91 | 9.917 | 14 |
| 82 | F 29 | 0.0098 −0.0174 0.0001 | 0.36 | 2.647 | 12 |
| 83 | F 29 | −0.0090 0.0016 0.0178 | 1.49 | 7.988 | 13 |
| 84 | F 29 | 0.0149 0.0133 −0.0001 | 0.61 | 2.926 | 15 |
| 85 | F 33 | 0.0098 −0.0174 0.0001 | 0.71 | 3.544 | 16 |
| 86 | F 33 | −0.0090 0.0016 0.0178 | 0.83 | 4.041 | 19 |
| 87 | F 33 | 0.0149 0.0133 −0.0001 | 1.09 | 5.120 | 15 |
| 88 | F 37 | 0.0098 −0.0174 0.0001 | 1.08 | 5.110 | 12 |
| 89 | F 37 | −0.0090 0.0016 0.0178 | 0.73 | 3.489 | 13 |
| 90 | F 37 | 0.0149 0.0133 −0.0001 | 0.73 | 4.002 | 14 |
| 91 | F 41 | 0.0098 −0.0174 0.0001 | 0.98 | 4.982 | 18 |
| 92 | F 41 | −0.0090 0.0016 0.0178 | 1.68 | 7.599 | 17 |
| 93 | F 41 | 0.0149 0.0133 −0.0001 | 0.73 | 3.765 | 16 |
| 94 | F 45 | 0.0098 −0.0174 0.0001 | 1.72 | 9.529 | 11 |
| 95 | F 45 | −0.0090 0.0016 0.0178 | 1.55 | 7.724 | 14 |
| 96 | F 45 | 0.0149 0.0133 −0.0001 | 0.57 | 2.357 | 17 |
| 97 | K 49 | 0.0098 −0.0174 0.0001 | 0.59 | 2.991 | 14 |
| 98 | K 49 | −0.0090 0.0016 0.0178 | 0.53 | 2.187 | 15 |
| 99 | K 49 | 0.0149 0.0133 −0.0001 | 0.44 | 3.032 | 13 |
| 100 | K 53 | 0.0098 −0.0174 0.0001 | 0.68 | 3.463 | 14 |
| 101 | K 53 | −0.0090 0.0016 0.0178 | 0.70 | 2.840 | 14 |
| 102 | K 53 | 0.0149 0.0133 −0.0001 | 0.53 | 2.656 | 19 |
| 103 | K 57 | 0.0098 −0.0174 0.0001 | 0.80 | 3.472 | 12 |
| 104 | K 57 | −0.0090 0.0016 0.0178 | 0.77 | 3.816 | 15 |
| 105 | K 57 | 0.0149 0.0133 −0.0001 | 0.54 | 3.043 | 26 |
| 106 | K 61 | 0.0098 −0.0174 0.0001 | 0.77 | 3.154 | 14 |
| 107 | K 61 | −0.0090 0.0016 0.0178 | 0.50 | 2.563 | 15 |
| 108 | K 61 | 0.0149 0.0133 −0.0001 | 0.51 | 3.376 | 12 |
| 109 | Sn 65 | 0.0098 −0.0174 0.0001 | 2.68 | 14.293 | 15 |
| 110 | Sn 65 | −0.0090 0.0016 0.0178 | 2.76 | 13.789 | 13 |
| 111 | Sn 65 | 0.0149 0.0133 −0.0001 | 2.77 | 12.228 | 14 |
| 112 | Sn 69 | 0.0098 −0.0174 0.0001 | 2.46 | 10.342 | 14 |
| 113 | Sn 69 | −0.0090 0.0016 0.0178 | 2.14 | 12.911 | 11 |
| 114 | Sn 69 | 0.0149 0.0133 −0.0001 | 2.05 | 12.557 | 13 |
| 115 | Sn 73 | 0.0098 −0.0174 0.0001 | 2.62 | 12.298 | 16 |
| 116 | Sn 73 | −0.0090 0.0016 0.0178 | 2.58 | 12.944 | 14 |
| 117 | Sn 73 | 0.0149 0.0133 −0.0001 | 2.48 | 12.243 | 18 |
| 118 | Sn 77 | 0.0098 −0.0174 0.0001 | 2.20 | 13.051 | 14 |
| 119 | Sn 77 | −0.0090 0.0016 0.0178 | 4.03 | 18.990 | 11 |
| 120 | Sn 77 | 0.0149 0.0133 −0.0001 | 2.23 | 9.433 | 14 |

## The run that the report quotes

```
DAV:   5    -0.873764664831E+03   -0.51437E-02   -0.38914E-02  1688   0.110E+00    0.247E-01
DAV:   6    -0.873763573042E+03    0.10918E-02   -0.12686E-02  1688   0.789E-01    0.154E-01
DAV:   7    -0.873763539344E+03    0.33697E-04   -0.18694E-03  1632   0.323E-01    0.118E-01
DAV:   8    -0.873762669506E+03    0.86984E-03   -0.48867E-04  1656   0.167E-01    0.454E-02
DAV:   9    -0.873762487871E+03    0.18163E-03   -0.25997E-04  1408   0.114E-01    0.145E-02
DAV:  10    -0.873762430532E+03    0.57339E-04   -0.64645E-05  1328   0.692E-02    0.135E-02
DAV:  11    -0.873762430260E+03    0.27230E-06   -0.31427E-06   632   0.232E-02
   1 F= -.87376243E+03 E0= -.87376243E+03  d E =-.834592E-22
```

```
  FREE ENERGIE OF THE ION-ELECTRON SYSTEM (eV)
  ---------------------------------------------------
  free  energy   TOTEN  =      -873.76243026 eV

  energy  without entropy=     -873.76243026  energy(sigma->0) =     -873.76243026
 POSITION                                       TOTAL-FORCE (eV/Angst)
 -----------------------------------------------------------------------------------
     -5.09663      5.86137     -6.46970         0.004666      0.010128      0.008634
     -7.75923     -3.55451     -6.41972         0.006312      0.012153      0.004608
     -3.24305      2.63913     -3.18502        -0.005392     -0.016253     -0.013922
     -5.90565     -6.77675     -3.13503        -0.005632     -0.010787     -0.004826
      1.18367     -2.46549     -8.88787         0.000652      0.001529      0.003326
     -6.74839     -2.50169     -8.89818        -0.000082      0.003241      0.004598
     -4.25389      1.58632     -0.70656         0.001500     -0.001966     -0.006869
    -12.18596      1.55011     -0.71686        -0.001570     -0.003186     -0.002473
     -0.84600      7.32512     -8.07999        -0.004373     -0.015531     -0.012823
     -3.50861     -2.09076     -8.03000        -0.005826     -0.024862     -0.011708
     -7.49367      1.17538     -1.57474         0.005389      0.015484      0.008838
    -10.15628     -8.24049     -1.52475         0.003805      0.016743      0.012776
     -2.70796     -4.43537     -6.46185         0.002144     -0.007981     -0.004502
     -0.04535      4.98051     -6.51183         0.000816     -0.006593     -0.006096
    -10.95693     -5.89589     -3.09290        -0.002553      0.007001      0.006450
     -8.29432      3.51999     -3.14289        -0.002573      0.007889     -0.001124
     -2.63363      5.36940     -7.24996        -0.003222     -0.004648     -0.001259
     -5.29623     -4.04648     -7.19998        -0.002100     -0.003452     -0.002545
     -5.70605      3.13111     -2.40476         0.008577      0.001879     -0.002577
     -8.36865     -6.28477     -2.35477         0.000831      0.003784      0.003460
     -1.32280     -3.48283     -8.67578        -0.008355     -0.003351     -0.004855
     -9.25486     -3.51903     -8.68609        -0.005663     -0.002527     -0.005030
     -1.74742      2.60366     -0.91865         0.007226      0.002524      0.003994
     -9.67948      2.56745     -0.92895         0.002088      0.005257      0.000603
     -8.18750     -0.16920     -7.10459         0.000952      0.004848     -0.000322
     -0.25543     -0.13300     -7.09428         0.005848      0.002699      0.002150
    -10.74685     -0.78238     -2.51045         0.000433     -0.003938     -0.000115
     -2.81479     -0.74617     -2.50014         0.000887      0.000563     -0.002877
     -6.91599      1.62604     -5.23526         0.013124     -0.008575      0.012968
      1.01607      1.66224     -5.22495         0.006372     -0.008374      0.014043
    -12.01835     -2.57762     -4.37978        -0.006184      0.007027     -0.010578
     -4.08629     -2.54141     -4.36948        -0.005957      0.011477     -0.014807
     -1.53716     -3.04327     -3.39116        -0.003406     -0.003577     -0.004813
     -9.46922     -3.07947     -3.40147        -0.003110     -0.003264     -0.003134
     -1.53306      2.16409     -6.20327         0.017522      0.015650      0.038308
     -9.46513      2.12789     -6.21358         0.006307      0.003506      0.002926
    -13.42452     -1.52724     -2.22661         0.000794      0.007139      0.001251
     -5.49246     -1.49103     -2.21630         0.001701      0.009020     -0.001134
     -5.50982      0.57566     -7.38843        -0.036523     -0.016684      0.019537
      2.42224      0.61186     -7.37813         0.002898     -0.008675     -0.001505
      0.33146     -1.08706     -4.08769         0.002061     -0.000761     -0.006592
     -7.60060     -1.12327     -4.09800         0.004958      0.000270     -0.008370
     -3.40168      0.20789     -5.50674        -0.025794     -0.074286      0.166001
    -11.33374      0.17169     -5.51704        -0.002710      0.001156      0.006183
     -4.09483      5.64031     -3.48499         0.001032     -0.008590     -0.000656
     -6.75743     -3.77557     -3.43500         0.001569     -0.006542      0.000072
     -4.24485      2.86019     -6.16973        -0.085438      0.124699      0.121987
     -6.90745     -6.55569     -6.11975         0.000213      0.007050     -0.001165
     -3.24903      7.73367     -6.16927         0.007372      0.002680     -0.005272
     -5.91163     -1.68221     -6.11929         0.003815     -0.004780     -0.005266
     -5.09065      0.76683     -3.48545        -0.015756     -0.003549      0.018371
     -7.75325     -8.64905     -3.43546        -0.007375     -0.001549      0.004234
     -1.85698     -1.95539     -5.80889         0.005394     -0.005057     -0.013373
     -9.78904     -1.99159     -5.81919         0.002000     -0.001734     -0.009131
     -1.21324      1.07622     -3.78554         0.006026      0.001940      0.013479
     -9.14530      1.04001     -3.79585        -0.002290      0.002261      0.010870
     -2.23663      4.34885     -4.91520         0.005324      0.011882      0.002150
     -4.89923     -5.06703     -4.86521         0.000582      0.005824      0.000089
     -6.10305      4.15165     -4.73952        -0.006041     -0.000824      0.004645
     -8.76565     -5.26422     -4.68954         0.000616     -0.005706      0.000500
     -2.01814      0.16701     -0.14494         0.005297      0.009546      0.003826
     -9.95020      0.13081     -0.15525         0.012787      0.015024      0.006141
     -1.05208     -1.04619     -9.44948        -0.011196     -0.004397      0.001353
     -8.98414     -1.08239     -9.45979        -0.005689     -0.009650     -0.003390
     -4.61058      5.02654     -8.27192        -0.007386     -0.011449     -0.012994
     -7.27318     -4.38934     -8.22193        -0.007544     -0.016627     -0.003878
     -3.72910      3.47396     -1.38280         0.003350      0.017864      0.010816
     -6.39170     -5.94192     -1.33282         0.012600      0.014106      0.003938
     -3.41192     -4.14907     -8.37013         0.007601      0.028916      0.021247
     -0.74931      5.26681     -8.42012         0.006642      0.021818      0.021728
    -10.25297     -6.18218     -1.18462        -0.005948     -0.024189     -0.022367
     -7.59037      3.23370     -1.23460        -0.012725     -0.027016     -0.001851
     -7.39709      1.72502     -7.21066        -0.019254      0.008680     -0.008516
      0.53497      1.76122     -7.20035        -0.016615      0.005157     -0.005211
    -11.53725     -2.67660     -2.40439         0.005001     -0.006221      0.002084
     -3.60519     -2.64039     -2.39408         0.003706     -0.012186      0.007284
     -3.34903      1.36111     -7.17130         0.140292     -0.074608     -0.366114
     -6.00261     -8.05633     -7.13910        -0.002717     -0.027219     -0.014619
     -4.99967      7.14096     -2.46564        -0.000171      0.027280      0.016386
     -7.66227     -2.27492     -2.41565        -0.001913      0.025467      0.016805
 -----------------------------------------------------------------------------------
    total drift:                                0.000622     -0.000716      0.000553
```

## Frequencies at the wave vectors that the supercell holds, in THz

(0.500, 0.500, 0.500): 0.85 1.07 1.17 1.25 1.32 1.43 1.53 1.67 1.73 1.76 1.76 1.79 1.85 1.89 1.93 2.03 2.16 2.19 2.19 2.24 2.36 2.38 2.50 2.54 2.59 2.67 2.69 2.73 2.87 2.90 3.01 3.18 3.34 3.43 3.48 3.50 3.61 3.70 3.72 3.78 3.84 3.84 3.99 4.06 4.14 4.26 4.30 4.38 4.42 4.45 4.55 4.56 4.63 4.68 4.76 4.83 4.86 4.88 4.95 5.02 5.13 5.15 5.16 5.22 5.29 5.36 5.42 5.49 5.51 5.61 5.77 5.81 6.14 6.21 6.22 6.33 6.39 6.47 6.72 6.84 7.08 7.26 7.27 7.38 7.41 7.46 7.66 7.68 7.82 7.92 8.26 8.33 8.50 8.64 8.85 9.05 9.13 9.27 9.57 9.73 9.92 10.12 10.34 10.37 11.63 11.64 12.26 12.57 12.69 12.76 13.11 13.23 13.44 13.61 13.67 13.78 14.11 14.21 14.48 14.62

Further known sources of error: the electrons' incomplete convergence; the phonons' missing dipole–dipole term.
